# A search for the first reaction for F3-1: Hf8GaMo4

Its self-consistent runs, the preliminary ones and those for corrections included. Energies and band edges depend on the cutoff and k-points, and different programs and functionals share no zero
| Program | Functional | Cutoff (eV) | Cell | Å³/atom | k-points | Energy (eV) | Pressure (GPa) | Largest force (eV/Å) |
| --- | --- | --- | --- | --- | --- | --- | --- | --- |
| VASP | r2scan+rvv10 (spin) | 500 | Hf4Ga2 | 19.522 | 9 | −214.81770 |  | 0.1199 |
| VASP | r2scan+rvv10 | 600 | Hf4Ga2 | 19.366 | 13 | −214.86836 | −0.094 | 0.0016 |
| VASP | r2scan+rvv10 (spin) | 500 | Hf4Ga2 | 19.366 | 27 | −214.85983 |  | 0.0186 |
| VASP | r2scan+rvv10 | 500 | Hf4Ga2 | 19.366 | 27 | −214.85984 |  | 0.0176 |
| VASP | r2scan+rvv10 | 600 | Hf4Ga2 | 19.366 | 46 | −214.87081 | −0.157 | 0.0031 |
| VASP | r2scan+rvv10 (spin) | 500 | Hf2Mo4 | 17.834 | 8 | −202.64188 |  | 0.0000 |
| VASP | r2scan+rvv10 | 600 | Hf2Mo4 | 17.786 | 8 | −202.68257 | 0.049 | 0.0000 |
| VASP | r2scan+rvv10 (spin) | 500 | Hf2Mo4 | 17.786 | 16 | −202.53816 |  | 0.0000 |
| VASP | r2scan+rvv10 | 500 | Hf2Mo4 | 17.786 | 16 | −202.53817 |  | 0.0000 |
| VASP | r2scan+rvv10 | 600 | Hf2Mo4 | 17.786 | 22 | −202.56406 | −0.095 | 0.0000 |
| VASP | r2scan+rvv10 (spin) | 500 | Y2O2 | 16.512 | 15 | −63.84148 |  | 0.0000 |
| VASP | r2scan+rvv10 (spin) | 600 | Y2O2 | 16.412 | 18 | −63.86208 | −0.064 | 0.0000 |
| VASP | r2scan+rvv10 | 500 | Y2O2 | 16.412 | 32 | −63.78891 |  | 0.0000 |
| VASP | r2scan+rvv10 (spin) | 500 | Y2O2 | 16.412 | 32 | −63.84837 |  | 0.0000 |
| VASP | r2scan+rvv10 (spin) | 600 | Y2O2 | 16.412 | 144 | −63.85577 | −0.010 | 0.0000 |
| VASP | r2scan+rvv10 (spin) | 500 | Y7O12 | 14.231 | 6 | −275.82310 |  | 0.2011 |
| VASP | r2scan+rvv10 (spin) | 600 | Y7O12 | 14.074 | 12 | −275.92896 | −0.005 | 0.0261 |
| VASP | r2scan+rvv10 | 500 | Y7O12 | 14.074 | 12 | −275.10980 |  | 0.5038 |
| VASP | r2scan+rvv10 (spin) | 500 | Y7O12 | 14.074 | 12 | −275.93624 |  | 0.0216 |
| VASP | r2scan+rvv10 (spin) | 500 | Y7O12 | 14.074 | 12 | −275.10986 |  | 0.5024 |
| VASP | r2scan+rvv10 (spin) | 500 | Y7O12 | 14.074 | 28 | −275.10325 |  | 0.5051 |
| VASP | r2scan+rvv10 (spin) | 500 | Y14O24 | 14.074 | 6 | −551.80684 |  | 0.1277 |
| VASP | r2scan+rvv10 (spin) | 500 | Y7O12 | 14.074 | 28 | −275.89797 |  | 0.0929 |
| VASP | r2scan+rvv10 (spin) | 500 | Y14O24 | 14.074 | 6 | −550.22664 |  | 0.4950 |
| VASP | r2scan+rvv10 (spin) | 600 | Y7O12 | 14.074 | 32 | −275.93000 | 0.020 | 0.0382 |
| VASP | r2scan+rvv10 (spin) | 500 | Y16O24 | 14.932 | 3 | −616.49369 |  | 0.0348 |
| VASP | r2scan+rvv10 | 600 | Y16O24 | 14.838 | 3 | −616.45415 | 0.051 | 0.0032 |
| VASP | r2scan+rvv10 | 600 | Y16O24 | 14.838 | 7 | −616.45498 | 0.046 | 0.0033 |
| VASP | r2scan+rvv10 (spin) | 500 | Y6O9 | 13.780 | 9 | −230.82150 |  | 0.0694 |
| VASP | r2scan+rvv10 | 600 | Y6O9 | 13.652 | 9 | −230.82237 | 0.085 | 0.0131 |
| VASP | r2scan+rvv10 | 600 | Y6O9 | 13.652 | 35 | −230.82278 | 0.070 | 0.0138 |
| VASP | r2scan+rvv10 (spin) | 500 | Y12O18 | 14.054 | 6 | −461.35287 |  | 0.0833 |
| VASP | r2scan+rvv10 | 600 | Y12O18 | 13.875 | 5 | −461.36411 | 0.119 | 0.0256 |
| VASP | r2scan+rvv10 | 600 | Y12O18 | 13.875 | 21 | −461.36540 | 0.104 | 0.0250 |
| VASP | r2scan+rvv10 (spin) | 500 | Y24Ga16 | 25.331 | 4 | −684.02578 |  | 0.1053 |
| VASP | r2scan+rvv10 (spin) | 600 | Y24Ga16 | 24.962 | 4 | −684.14329 | 0.028 | 0.0198 |
| VASP | r2scan+rvv10 | 500 | Y24Ga16 | 24.962 | 6 | −684.02744 |  | 0.0384 |
| VASP | r2scan+rvv10 (spin) | 500 | Y24Ga16 | 24.962 | 6 | −684.15113 |  | 0.0407 |
| VASP | r2scan+rvv10 (spin) | 600 | Y24Ga16 | 24.962 | 12 | −684.19529 | 0.041 | 0.0431 |
| VASP | r2scan+rvv10 (spin) | 500 | Hf6O1 | 19.437 | 13 | −296.96497 |  | 0.2470 |
| VASP | r2scan+rvv10 | 600 | Hf6O1 | 19.194 | 14 | −296.97027 | 0.149 | 0.0198 |
| VASP | r2scan+rvv10 (spin) | 500 | Hf6O1 | 19.194 | 37 | −296.96123 |  | 0.0636 |
| VASP | r2scan+rvv10 | 500 | Hf6O1 | 19.194 | 37 | −296.96123 |  | 0.0637 |
| VASP | r2scan+rvv10 | 600 | Hf6O1 | 19.194 | 52 | −296.99787 | 0.031 | 0.0560 |
| VASP | r2scan+rvv10 (spin) | 500 | Y15Hf1O24 | 14.777 | 6 | −641.87266 |  | 0.1701 |
| VASP | r2scan+rvv10 | 600 | Y15Hf1O24 | 14.717 | 7 | −641.83923 | −0.056 | 0.0171 |
| VASP | r2scan+rvv10 (spin) | 500 | Y15Hf1O24 | 14.717 | 10 | −641.94601 |  | 0.2401 |
| VASP | r2scan+rvv10 | 500 | Y15Hf1O24 | 14.717 | 10 | −641.87170 |  | 0.0492 |
| VASP | r2scan+rvv10 | 600 | Y15Hf1O24 | 14.717 | 32 | −641.85386 | −0.030 | 0.0430 |
